# More states and competing phases in DFT: SiMo3H22

DFT here is VASP in r²SCAN+rVV10.

S206, as DFT relaxed it:
P1; a 4.320, b 4.320, c 28.825, α 85.8, β 86.0, γ 90.0
Si 0.988 0.298 0.958
Si 0.489 0.797 0.958
Mo 0.440 0.747 0.069
Mo 0.467 0.275 0.002
Mo 0.409 0.214 0.138
Mo 0.940 0.247 0.069
Mo 0.968 0.776 0.002
Mo 0.909 0.713 0.138
H 0.133 0.451 0.766
H 0.466 0.272 0.070
H 0.101 0.436 0.591
H 0.289 0.603 0.265
H 0.659 0.574 0.518
H 0.263 0.070 0.336
H 0.175 0.991 0.674
H 0.144 0.948 0.174
H 0.658 0.962 0.174
H 0.011 0.323 0.906
H 0.100 0.793 0.843
H 0.985 0.917 0.838
H 0.382 0.186 0.197
H 0.054 0.879 0.685
H 0.367 0.173 0.348
H 0.325 0.522 0.428
H 0.218 0.642 0.419
H 0.209 0.523 0.604
H 0.419 0.716 0.260
H 0.158 0.462 0.174
H 0.998 0.809 0.942
H 0.025 0.341 0.756
H 0.636 0.831 0.764
H 0.947 0.252 0.131
H 0.711 0.924 0.602
H 0.914 0.109 0.257
H 0.760 0.479 0.503
H 0.881 0.561 0.341
H 0.673 0.385 0.674
H 0.644 0.448 0.174
H 0.966 0.773 0.070
H 0.513 0.821 0.906
H 0.601 0.416 0.842
H 0.484 0.292 0.840
H 0.447 0.751 0.131
H 0.556 0.486 0.685
H 0.755 0.678 0.343
H 0.719 0.018 0.429
H 0.826 0.143 0.419
H 0.598 0.036 0.592
H 0.791 0.209 0.268
H 0.881 0.683 0.197
H 0.492 0.301 0.942
H 0.523 0.953 0.758
Si has 1 H at 1.49 Å; Mo has 2 to 6 H at 1.68–2.05 Å; H–H contacts of 0.74–0.75 Å; Si–Mo contacts of 2.50–2.51 Å; Mo–Mo contacts of 2.87–2.89 Å.

The relaxation of S206 on the coarser k-mesh, printed by the script:
step   energy/eV  volume/Å³  force/(eV/Å)  pressure/GPa  cycles
   1    -326.512     540.89        0.2866         0.409      14
   2   -326.5039    533.205        0.2769         0.657      11
   3  -326.54053    540.543        0.0391         0.052      13
   4  -326.54579    538.589        0.0375        -0.133      11
   5   -326.5495    534.807        0.0495        -0.252      12
   6  -326.55206    533.314        0.0285        -0.222      12
   7  -326.59343    533.315        0.1015        -0.254      14
   8  -326.58986    525.205        0.1005         0.004      11
   9  -326.59602    534.404        0.0938        -0.194      12
  10  -326.59676    535.798        0.0594        -0.148      13
  11  -326.59778    535.483        0.0542        -0.161      13
  12  -326.59777    535.258        0.0267        -0.163      13

VASP's OSZICAR for S206, on the final 8×8×2 k-mesh:
       N       E                     dE             d eps       ncg     rms          rms(c)
DAV:   1    -0.327273443811E+03   -0.32727E+03   -0.61424E+00 22830   0.969E+00    0.393E+00
DAV:   2    -0.328722487391E+03   -0.14490E+01   -0.32253E+01 30840   0.127E+01    0.713E+00
DAV:   3    -0.326473969333E+03    0.22485E+01   -0.10486E+01 31095   0.797E+00    0.191E+00
DAV:   4    -0.326620080402E+03   -0.14611E+00   -0.51597E-01 27705   0.245E+00    0.163E+00
DAV:   5    -0.326610143955E+03    0.99364E-02   -0.19326E-01 30810   0.142E+00    0.110E+00
DAV:   6    -0.326610339188E+03   -0.19523E-03   -0.57091E-02 28650   0.853E-01    0.375E-01
DAV:   7    -0.326608773564E+03    0.15656E-02   -0.12114E-02 29220   0.458E-01    0.116E-01
DAV:   8    -0.326608880222E+03   -0.10666E-03   -0.11279E-03 27975   0.135E-01    0.557E-02
DAV:   9    -0.326608857507E+03    0.22716E-04   -0.27957E-04 28830   0.938E-02    0.395E-02
DAV:  10    -0.326608830488E+03    0.27019E-04   -0.14419E-04 21660   0.627E-02    0.254E-02
DAV:  11    -0.326608820133E+03    0.10355E-04   -0.79427E-05 18615   0.446E-02
   1 F= -.32660882E+03 E0= -.32659780E+03  d E =-.220351E-01

S487, as DFT relaxed it:
P1; a 3.028, b 3.031, c 28.523, α 90.2, β 90.0, γ 90.0
Si 0.596 0.610 0.556
Mo 0.095 0.102 0.375
Mo 0.096 0.108 0.510
Mo 0.595 0.605 0.445
H 0.095 0.105 0.443
H 0.631 0.675 0.747
H 0.550 0.524 0.260
H 0.149 0.179 0.683
H 0.545 0.675 0.081
H 0.017 0.188 0.848
H 0.094 0.099 0.317
H 0.096 0.110 0.571
H 0.152 0.026 0.162
H 0.510 0.527 0.931
H 0.616 0.680 0.914
H 0.095 0.601 0.340
H 0.595 0.611 0.608
H 0.595 0.100 0.340
H 0.517 0.526 0.764
H 0.054 0.178 0.180
H 0.022 0.030 0.997
H 0.645 0.677 0.242
H 0.016 0.036 0.667
H 0.649 0.524 0.098
H 0.103 0.023 0.831
H 0.130 0.181 0.014
Si has 1 H at 1.49 Å; Mo has 2 to 6 H at 1.68–2.14 Å; H–H contacts of 0.74–0.75 Å; Si–Mo contacts of 2.51 Å; Mo–Mo contacts of 2.84–2.91 Å.

The relaxation of S487 on the coarser k-mesh, printed by the script:
step   energy/eV  volume/Å³  force/(eV/Å)  pressure/GPa  cycles
   1  -163.05763    266.998        0.4229          0.33      13
   2  -163.05048    261.682         0.413         0.666      11
   3  -163.07315    264.971        0.1624         0.267      12
   4  -163.07719    264.063         0.182        -0.205      12
   5  -163.07867    262.411        0.0287        -0.172      11
   6   -163.0931    262.411        0.1301         -0.25      10
   7  -163.08995    257.281        0.1273         0.114      11
   8   -163.0941    261.826        0.0367        -0.186      12

VASP's OSZICAR for S487, on the final 11×11×2 k-mesh:
       N       E                     dE             d eps       ncg     rms          rms(c)
DAV:   1    -0.163220965553E+03   -0.16322E+03   -0.14384E+00 17926   0.847E+00    0.254E+00
DAV:   2    -0.163474815593E+03   -0.25385E+00   -0.27886E+00 25406   0.956E+00    0.404E+00
DAV:   3    -0.163066301307E+03    0.40851E+00   -0.16758E+00 25543   0.483E+00    0.123E+00
DAV:   4    -0.163122443373E+03   -0.56142E-01   -0.23326E-01 25696   0.299E+00    0.101E+00
DAV:   5    -0.163099888545E+03    0.22555E-01   -0.13445E-01 26599   0.229E+00    0.336E-01
DAV:   6    -0.163099662575E+03    0.22597E-03   -0.97236E-03 23904   0.751E-01    0.124E-01
DAV:   7    -0.163099855668E+03   -0.19309E-03   -0.13054E-03 24432   0.231E-01    0.864E-02
DAV:   8    -0.163099844131E+03    0.11537E-04   -0.13148E-04 24968   0.793E-02    0.524E-02
DAV:   9    -0.163099811904E+03    0.32227E-04   -0.19453E-05 20512   0.505E-02    0.924E-03
DAV:  10    -0.163099810221E+03    0.16831E-05   -0.29581E-05 17200   0.258E-02
   1 F= -.16309981E+03 E0= -.16309410E+03  d E =-.114206E-01

S586, as DFT relaxed it:
P1; a 3.007, b 3.007, c 28.903, α 90.0, β 90.6, γ 90.0
Si 0.442 0.393 0.558
Mo 0.922 0.893 0.377
Mo 0.937 0.893 0.512
Mo 0.430 0.393 0.447
H 0.422 0.393 0.383
H 0.416 0.327 0.748
H 0.480 0.315 0.260
H 0.905 0.829 0.683
H 0.472 0.321 0.096
H 0.028 0.820 0.846
H 0.918 0.393 0.337
H 0.944 0.893 0.572
H 0.834 0.949 0.178
H 0.486 0.470 0.930
H 0.347 0.321 0.915
H 0.930 0.893 0.444
H 0.448 0.394 0.609
H 0.418 0.893 0.337
H 0.551 0.479 0.763
H 0.967 0.821 0.161
H 0.974 0.955 0.997
H 0.344 0.446 0.243
H 0.040 0.970 0.667
H 0.323 0.441 0.079
H 0.889 0.984 0.833
H 0.824 0.832 0.013
Si has 1 H at 1.48 Å; Mo has 2 to 9 H at 1.73–2.14 Å; H–H contacts of 0.74–0.75 Å; Si–Mo contacts of 2.50 Å; Mo–Mo contacts of 2.84 Å.

The relaxation of S586 on the coarser k-mesh, printed by the script:
step   energy/eV  volume/Å³  force/(eV/Å)  pressure/GPa  cycles
   1  -162.93074    267.583        0.2622         0.294      16
   2  -162.92898     262.26        0.2718         0.623      12
   3  -162.93947    264.492        0.0712         0.147      13
   4  -162.94288    261.334        0.0397        -0.125      12

VASP's OSZICAR for S586, on the final 11×11×2 k-mesh:
       N       E                     dE             d eps       ncg     rms          rms(c)
DAV:   1    -0.163613796933E+03   -0.16361E+03   -0.29953E+00 21056   0.111E+01    0.393E+00
DAV:   2    -0.168512745325E+03   -0.48989E+01   -0.42628E+01 26767   0.226E+01    0.108E+01
DAV:   3    -0.162619406286E+03    0.58933E+01   -0.19232E+01 27624   0.124E+01    0.175E+00
DAV:   4    -0.162974518682E+03   -0.35511E+00   -0.50685E-01 23784   0.341E+00    0.141E+00
DAV:   5    -0.162973266033E+03    0.12526E-02   -0.45144E-02 25336   0.118E+00    0.110E+00
DAV:   6    -0.162972685601E+03    0.58043E-03   -0.50112E-03 26480   0.507E-01    0.744E-01
DAV:   7    -0.162970938738E+03    0.17469E-02   -0.68859E-03 26296   0.636E-01    0.218E-01
DAV:   8    -0.162971110799E+03   -0.17206E-03   -0.15195E-03 20360   0.207E-01    0.165E-01
DAV:   9    -0.162971071729E+03    0.39071E-04   -0.10800E-04 26688   0.646E-02    0.114E-01
DAV:  10    -0.162971008927E+03    0.62802E-04   -0.51240E-05 21984   0.605E-02    0.277E-02
DAV:  11    -0.162970986021E+03    0.22906E-04   -0.26457E-05 20256   0.401E-02    0.767E-03
DAV:  12    -0.162970982228E+03    0.37933E-05   -0.18912E-05 17232   0.197E-02
   1 F= -.16297098E+03 E0= -.16296225E+03  d E =-.174594E-01

S59, as DFT relaxed it:
P1; a 4.085, b 4.085, c 38.769, α 90.7, β 90.6, γ 90.0
Si 0.606 0.499 0.907
Si 0.624 0.519 0.089
Mo 0.115 0.009 0.998
Mo 0.620 0.015 0.050
Mo 0.110 0.503 0.947
Mo 0.120 0.515 0.050
Mo 0.610 0.003 0.947
Mo 0.615 0.509 0.998
H 0.615 0.009 0.998
H 0.115 0.509 0.998
H 0.120 0.015 0.052
H 0.102 0.499 0.902
H 0.123 0.519 0.094
H 0.109 0.003 0.944
H 0.606 0.997 0.902
H 0.625 0.023 0.094
H 0.155 0.987 0.321
H 0.618 0.511 0.543
H 0.557 0.643 0.453
H 0.095 0.121 0.590
H 0.129 0.146 0.504
H 0.195 0.122 0.333
H 0.485 0.636 0.544
H 0.014 0.018 0.497
H 0.965 0.009 0.584
H 0.658 0.510 0.461
H 0.455 0.592 0.634
H 0.092 0.998 0.409
H 0.193 0.113 0.247
H 0.956 0.994 0.668
H 0.629 0.630 0.365
H 0.104 0.031 0.764
H 0.590 0.488 0.709
H 0.671 0.619 0.278
H 0.151 0.974 0.143
H 0.091 0.069 0.678
H 0.684 0.495 0.376
H 0.156 0.018 0.853
H 0.178 0.975 0.234
H 0.491 0.520 0.805
H 0.676 0.595 0.192
H 0.966 0.985 0.752
H 0.114 0.099 0.156
H 0.455 0.546 0.721
H 0.698 0.483 0.290
H 0.020 0.963 0.841
H 0.172 0.136 0.418
H 0.611 0.484 0.792
H 0.684 0.475 0.206
H 0.590 0.503 0.625
H 0.627 0.525 0.128
H 0.601 0.494 0.869
Si has 1 H at 1.48 Å; Mo has 4 or 6 H at 1.74–2.11 Å; H–H contacts of 0.74–0.75 Å; Mo–Mo contacts of 2.85–2.89 Å.

The relaxation of S59 on the coarser k-mesh, printed by the script:
step   energy/eV  volume/Å³  force/(eV/Å)  pressure/GPa  cycles
   1  -326.35389    638.801        0.2451         0.194      30
   2  -326.34279    629.438        0.2449         0.388      26
   3  -326.37486    644.506        0.1882        -0.096      12
   4  -326.37955    647.079        0.1052        -0.156      26
   5  -326.38063    646.738        0.0243        -0.174      12

VASP's OSZICAR for S59, on the final 8×8×1 k-mesh:
       N       E                     dE             d eps       ncg     rms          rms(c)
DAV:   1    -0.339875665032E+03   -0.33988E+03   -0.38309E+01 13860   0.326E+01    0.172E+01
DAV:   2    -0.369157377205E+03   -0.29282E+02   -0.16998E+02 15300   0.438E+01    0.338E+01
DAV:   3    -0.324115338891E+03    0.45042E+02   -0.98933E+01 14810   0.279E+01    0.593E+00
DAV:   4    -0.326643174891E+03   -0.25278E+01   -0.69383E+00 12580   0.837E+00    0.329E+00
DAV:   5    -0.326690273969E+03   -0.47099E-01   -0.66645E-01 14300   0.418E+00    0.281E+00
DAV:   6    -0.326567140754E+03    0.12313E+00   -0.17505E-01 14010   0.261E+00    0.158E+00
DAV:   7    -0.326500421689E+03    0.66719E-01   -0.22317E-01 13320   0.192E+00    0.712E-01
DAV:   8    -0.326493436182E+03    0.69855E-02   -0.85975E-02 13570   0.166E+00    0.606E-01
DAV:   9    -0.326483407184E+03    0.10029E-01   -0.17020E-02 13340   0.734E-01    0.415E-01
DAV:  10    -0.326470295244E+03    0.13112E-01   -0.36460E-03 12120   0.295E-01    0.272E-01
DAV:  11    -0.326451202219E+03    0.19093E-01   -0.46045E-03 12180   0.405E-01    0.219E-01
DAV:  12    -0.326443115058E+03    0.80872E-02   -0.44955E-03 12410   0.310E-01    0.202E-01
DAV:  13    -0.326433367173E+03    0.97479E-02   -0.27949E-03 12890   0.417E-01    0.197E-01
DAV:  14    -0.326419286997E+03    0.14080E-01   -0.66537E-03 12390   0.552E-01    0.151E-01
DAV:  15    -0.326416490042E+03    0.27970E-02   -0.62259E-03 12200   0.233E-01    0.111E-01
DAV:  16    -0.326412200380E+03    0.42897E-02   -0.60626E-04 13670   0.161E-01    0.783E-02
DAV:  17    -0.326405332211E+03    0.68682E-02   -0.14597E-03 12220   0.309E-01    0.795E-02
DAV:  18    -0.326403677708E+03    0.16545E-02   -0.23435E-03 12690   0.200E-01    0.837E-02
DAV:  19    -0.326400034468E+03    0.36432E-02   -0.50328E-04 11780   0.203E-01    0.649E-02
DAV:  20    -0.326396150216E+03    0.38843E-02   -0.11483E-03 11350   0.255E-01    0.496E-02
DAV:  21    -0.326394728875E+03    0.14213E-02   -0.16685E-03 10650   0.159E-01    0.465E-02
DAV:  22    -0.326393344372E+03    0.13845E-02   -0.50797E-04 10480   0.171E-01    0.427E-02
DAV:  23    -0.326392772787E+03    0.57159E-03   -0.99368E-04 10100   0.144E-01    0.265E-02
DAV:  24    -0.326392576425E+03    0.19636E-03   -0.10303E-03  8790   0.957E-02    0.178E-02
DAV:  25    -0.326392569630E+03    0.67955E-05   -0.73586E-04  8570   0.594E-02    0.182E-02
DAV:  26    -0.326392570760E+03   -0.11300E-05   -0.15859E-04  8400   0.272E-02    0.176E-02
DAV:  27    -0.326392556967E+03    0.13792E-04   -0.95111E-06  7870   0.130E-02
   1 F= -.32639256E+03 E0= -.32638650E+03  d E =-.121099E-01

S9, as DFT relaxed it:
P1; a 2.966, b 5.080, c 37.883, α 87.1, β 87.8, γ 90.0
Si 0.888 0.755 0.887
Si 0.783 0.593 0.105
Mo 0.336 0.174 0.996
Mo 0.806 0.978 0.057
Mo 0.364 0.864 0.936
Mo 0.307 0.484 0.055
Mo 0.865 0.370 0.935
Mo 0.836 0.674 0.996
H 0.850 0.022 0.966
H 0.295 0.145 0.080
H 0.321 0.829 0.027
H 0.888 0.433 0.886
H 0.784 0.915 0.106
H 0.351 0.519 0.965
H 0.376 0.203 0.912
H 0.821 0.326 0.026
H 0.179 0.039 0.321
H 0.071 0.316 0.581
H 0.485 0.500 0.432
H 0.573 0.906 0.537
H 0.104 0.986 0.472
H 0.044 0.961 0.309
H 0.917 0.407 0.590
H 0.946 0.899 0.463
H 0.408 0.836 0.549
H 0.632 0.403 0.442
H 0.599 0.900 0.619
H 0.640 0.926 0.386
H 0.619 0.079 0.243
H 0.326 0.377 0.675
H 0.992 0.436 0.367
H 0.916 0.269 0.745
H 0.794 0.781 0.711
H 0.701 0.466 0.290
H 0.194 0.108 0.169
H 0.206 0.299 0.662
H 0.141 0.525 0.355
H 0.489 0.235 0.823
H 0.764 0.987 0.233
H 0.482 0.755 0.790
H 0.255 0.584 0.202
H 0.045 0.352 0.756
H 0.113 0.510 0.216
H 0.677 0.873 0.698
H 0.567 0.560 0.279
H 0.347 0.316 0.835
H 0.488 0.010 0.396
H 0.358 0.841 0.777
H 0.333 0.040 0.156
H 0.458 0.800 0.629
H 0.764 0.554 0.144
H 0.907 0.795 0.848
Si has 2 H at 1.49–1.63 Å; Mo has 4 or 6 H at 1.86–2.08 Å; H–H contacts of 0.74–0.75 Å; Si–Mo contacts of 2.48 Å; Mo–Mo contacts of 2.81–2.92 Å.

The relaxation of S9 on the coarser k-mesh, printed by the script:
step   energy/eV  volume/Å³  force/(eV/Å)  pressure/GPa  cycles
   1  -326.72294    575.443        0.1612         0.264      26
   2  -326.71639    567.054        0.1472           0.5      26
   3   -326.7554    574.552        0.0514         -0.03      12
   4  -326.75838    569.627        0.0249        -0.108      25

VASP's OSZICAR for S9, on the final 11×7×1 k-mesh:
       N       E                     dE             d eps       ncg     rms          rms(c)
DAV:   1    -0.326987952015E+03   -0.32699E+03   -0.24629E+00 12000   0.969E+00    0.355E+00
DAV:   2    -0.327213428075E+03   -0.22548E+00   -0.28036E+00 15480   0.933E+00    0.425E+00
DAV:   3    -0.326747277894E+03    0.46615E+00   -0.90682E-01 15850   0.464E+00    0.171E+00
DAV:   4    -0.326787181614E+03   -0.39904E-01   -0.14063E-01 15150   0.174E+00    0.976E-01
DAV:   5    -0.326793695451E+03   -0.65138E-02   -0.13888E-01 16320   0.237E+00    0.876E-01
DAV:   6    -0.326772001732E+03    0.21694E-01   -0.68675E-02 15690   0.132E+00    0.222E-01
DAV:   7    -0.326773077201E+03   -0.10755E-02   -0.92248E-03 16290   0.534E-01    0.185E-01
DAV:   8    -0.326771358734E+03    0.17185E-02   -0.21785E-03 15110   0.302E-01    0.787E-02
DAV:   9    -0.326770621763E+03    0.73697E-03   -0.48755E-04 15520   0.133E-01    0.636E-02
DAV:  10    -0.326769916446E+03    0.70532E-03   -0.40936E-04 15280   0.149E-01    0.501E-02
DAV:  11    -0.326768739419E+03    0.11770E-02   -0.17054E-04 13650   0.107E-01    0.300E-02
DAV:  12    -0.326767315844E+03    0.14236E-02   -0.20152E-04 12990   0.113E-01    0.281E-02
DAV:  13    -0.326765935025E+03    0.13808E-02   -0.40252E-04 13320   0.172E-01    0.365E-02
DAV:  14    -0.326765372336E+03    0.56269E-03   -0.50429E-04 13170   0.135E-01    0.218E-02
DAV:  15    -0.326764895635E+03    0.47670E-03   -0.15631E-04 12100   0.814E-02    0.179E-02
DAV:  16    -0.326764423979E+03    0.47166E-03   -0.90585E-05 10760   0.713E-02    0.162E-02
DAV:  17    -0.326763800210E+03    0.62377E-03   -0.12376E-04 11850   0.971E-02    0.166E-02
DAV:  18    -0.326763454985E+03    0.34522E-03   -0.20672E-04  9850   0.713E-02    0.135E-02
DAV:  19    -0.326762994083E+03    0.46090E-03   -0.10337E-04 11720   0.114E-01    0.119E-02
DAV:  20    -0.326762827548E+03    0.16654E-03   -0.27208E-04  9670   0.701E-02    0.112E-02
DAV:  21    -0.326762658482E+03    0.16907E-03   -0.79648E-05  9950   0.786E-02    0.814E-03
DAV:  22    -0.326762645306E+03    0.13176E-04   -0.24327E-04  9000   0.483E-02    0.625E-03
DAV:  23    -0.326762661804E+03   -0.16498E-04   -0.17305E-04  9360   0.261E-02    0.869E-03
DAV:  24    -0.326762665953E+03   -0.41490E-05   -0.20039E-05  9750   0.978E-03
   1 F= -.32676267E+03 E0= -.32674988E+03  d E =-.255627E-01

S10, as DFT relaxed it:
P1; a 2.971, b 5.076, c 37.462, α 87.7, β 88.1, γ 90.0
Si 0.808 0.368 0.886
Si 0.715 0.636 0.108
Mo 0.761 0.628 0.999
Mo 0.735 0.286 0.059
Mo 0.287 0.477 0.936
Mo 0.236 0.783 0.058
Mo 0.788 0.989 0.935
Mo 0.262 0.132 0.995
H 0.273 0.795 0.971
H 0.226 0.105 0.082
H 0.248 0.454 0.029
H 0.808 0.044 0.886
H 0.715 0.314 0.108
H 0.774 0.314 0.967
H 0.297 0.817 0.913
H 0.749 0.961 0.027
H 0.683 0.070 0.327
H 0.892 0.023 0.594
H 0.416 0.601 0.454
H 0.434 0.461 0.549
H 0.959 0.072 0.510
H 0.782 0.143 0.341
H 0.755 0.933 0.583
H 0.838 0.990 0.497
H 0.309 0.562 0.539
H 0.287 0.501 0.465
H 0.209 0.506 0.621
H 0.878 0.025 0.414
H 0.550 0.159 0.253
H 0.303 0.977 0.679
H 0.323 0.642 0.371
H 0.939 0.947 0.758
H 0.927 0.468 0.699
H 0.270 0.657 0.286
H 0.137 0.170 0.172
H 0.446 0.897 0.667
H 0.194 0.549 0.383
H 0.408 0.844 0.822
H 0.692 0.063 0.243
H 0.404 0.356 0.788
H 0.164 0.654 0.205
H 0.801 0.861 0.747
H 0.028 0.577 0.219
H 0.789 0.376 0.711
H 0.143 0.565 0.299
H 0.266 0.910 0.835
H 0.735 0.122 0.423
H 0.273 0.432 0.775
H 0.251 0.082 0.159
H 0.338 0.409 0.632
H 0.697 0.648 0.147
H 0.825 0.399 0.847
Si has 2 H at 1.49–1.64 Å; Mo has 4 or 6 H at 1.85–2.20 Å; H–H contacts of 0.74–0.75 Å; Si–Mo contacts of 2.47 Å; Mo–Mo contacts of 2.75–2.92 Å.

The relaxation of S10 on the coarser k-mesh, printed by the script:
step   energy/eV  volume/Å³  force/(eV/Å)  pressure/GPa  cycles
   1  -326.56477    568.848        0.1983         0.271      34
   2  -326.55748    560.477        0.1949         0.517      24
   3  -326.59738     567.32        0.0709        -0.028      13
   4  -326.60016    564.195        0.0371         -0.13      25

VASP's OSZICAR for S10, on the final 11×7×1 k-mesh:
       N       E                     dE             d eps       ncg     rms          rms(c)
DAV:   1    -0.334313757076E+03   -0.33431E+03   -0.22969E+01 15110   0.247E+01    0.134E+01
DAV:   2    -0.361139418794E+03   -0.26826E+02   -0.18320E+02 17110   0.397E+01    0.298E+01
DAV:   3    -0.324932665082E+03    0.36207E+02   -0.60307E+01 16450   0.245E+01    0.528E+00
DAV:   4    -0.326754627614E+03   -0.18220E+01   -0.44641E+00 14670   0.733E+00    0.303E+00
DAV:   5    -0.326788297207E+03   -0.33670E-01   -0.51579E-01 15670   0.363E+00    0.244E+00
DAV:   6    -0.326725883209E+03    0.62414E-01   -0.15660E-01 16320   0.235E+00    0.165E+00
DAV:   7    -0.326703101561E+03    0.22782E-01   -0.16879E-01 17180   0.241E+00    0.122E+00
DAV:   8    -0.326656808267E+03    0.46293E-01   -0.10002E-01 16470   0.182E+00    0.391E-01
DAV:   9    -0.326655148051E+03    0.16602E-02   -0.20110E-02 14230   0.686E-01    0.350E-01
DAV:  10    -0.326649158377E+03    0.59897E-02   -0.32757E-03 16650   0.440E-01    0.283E-01
DAV:  11    -0.326641931101E+03    0.72273E-02   -0.31985E-03 16170   0.383E-01    0.219E-01
DAV:  12    -0.326632247641E+03    0.96835E-02   -0.26401E-03 16000   0.414E-01    0.181E-01
DAV:  13    -0.326624550394E+03    0.76972E-02   -0.29126E-03 15060   0.376E-01    0.176E-01
DAV:  14    -0.326618742077E+03    0.58083E-02   -0.24756E-03 15050   0.364E-01    0.136E-01
DAV:  15    -0.326611748712E+03    0.69934E-02   -0.23744E-03 15610   0.395E-01    0.842E-02
DAV:  16    -0.326608942663E+03    0.28060E-02   -0.31446E-03 13930   0.221E-01    0.541E-02
DAV:  17    -0.326605808918E+03    0.31337E-02   -0.68883E-04 14170   0.199E-01    0.487E-02
DAV:  18    -0.326602841301E+03    0.29676E-02   -0.91190E-04 13190   0.217E-01    0.494E-02
DAV:  19    -0.326600430885E+03    0.24104E-02   -0.12261E-03 12350   0.234E-01    0.343E-02
DAV:  20    -0.326599450230E+03    0.98066E-03   -0.13848E-03 11040   0.185E-01    0.322E-02
DAV:  21    -0.326599009124E+03    0.44111E-03   -0.13114E-03 10340   0.125E-01    0.259E-02
DAV:  22    -0.326598938491E+03    0.70634E-04   -0.10791E-03  9560   0.736E-02    0.216E-02
DAV:  23    -0.326598905047E+03    0.33443E-04   -0.30526E-04 10020   0.378E-02    0.202E-02
DAV:  24    -0.326598851570E+03    0.53478E-04   -0.10557E-05  9560   0.208E-02    0.158E-02
DAV:  25    -0.326598702360E+03    0.14921E-03   -0.34729E-05 10090   0.523E-02    0.124E-02
DAV:  26    -0.326598662674E+03    0.39686E-04   -0.55950E-05  9420   0.283E-02    0.119E-02
DAV:  27    -0.326598636453E+03    0.26221E-04   -0.29921E-05  9680   0.202E-02    0.104E-02
DAV:  28    -0.326598566933E+03    0.69521E-04   -0.20245E-05  9580   0.390E-02    0.248E-02
DAV:  29    -0.326598539508E+03    0.27424E-04   -0.26435E-05  9790   0.209E-02    0.220E-02
DAV:  30    -0.326598500904E+03    0.38604E-04   -0.12852E-05  8670   0.222E-02    0.124E-02
DAV:  31    -0.326598515365E+03   -0.14461E-04   -0.44978E-05  8910   0.506E-02
   1 F= -.32659852E+03 E0= -.32658558E+03  d E =-.258735E-01

S11, as DFT relaxed it:
P1; a 2.922, b 5.057, c 37.689, α 93.8, β 90.1, γ 90.0
Si 0.258 0.770 0.885
Si 0.764 0.380 0.110
Mo 0.261 0.130 0.998
Mo 0.262 0.489 0.060
Mo 0.759 0.928 0.935
Mo 0.762 0.997 0.060
Mo 0.259 0.436 0.935
Mo 0.761 0.629 0.997
H 0.760 0.280 0.969
H 0.764 0.057 0.109
H 0.762 0.315 0.029
H 0.258 0.447 0.886
H 0.263 0.831 0.083
H 0.260 0.784 0.966
H 0.758 0.247 0.912
H 0.261 0.808 0.026
H 0.567 0.946 0.322
H 0.590 0.180 0.581
H 0.907 0.514 0.462
H 0.062 0.544 0.542
H 0.488 0.132 0.502
H 0.469 0.036 0.336
H 0.751 0.072 0.584
H 0.638 0.026 0.494
H 0.219 0.652 0.538
H 0.038 0.604 0.451
H 0.229 0.694 0.629
H 0.459 0.080 0.420
H 0.822 0.998 0.250
H 0.512 0.204 0.662
H 0.872 0.556 0.366
H 0.355 0.157 0.756
H 0.064 0.729 0.712
H 0.026 0.512 0.283
H 0.189 0.958 0.174
H 0.649 0.117 0.673
H 0.995 0.470 0.378
H 0.706 0.287 0.820
H 0.680 0.900 0.239
H 0.671 0.680 0.775
H 0.228 0.469 0.206
H 0.220 0.246 0.745
H 0.359 0.397 0.219
H 0.935 0.631 0.700
H 0.142 0.428 0.296
H 0.813 0.202 0.834
H 0.331 0.983 0.408
H 0.797 0.759 0.789
H 0.312 0.863 0.162
H 0.081 0.592 0.620
H 0.764 0.421 0.149
H 0.257 0.772 0.846
Si has 2 H at 1.49–1.63 Å; Mo has 4 or 6 H at 1.87–2.12 Å; H–H contacts of 0.74–0.75 Å; Si–Mo contacts of 2.48 Å; Mo–Mo contacts of 2.85–2.92 Å.

The relaxation of S11 on the coarser k-mesh, printed by the script:
step   energy/eV  volume/Å³  force/(eV/Å)  pressure/GPa  cycles
   1  -326.62821    571.088        0.2438         0.178      26
   2   -326.6301    562.769        0.2571         0.419      25
   3  -326.65958    562.095        0.0488        -0.109      13
   4  -326.66068    560.239        0.0085        -0.148      17
   5  -326.66107    558.008        0.0117        -0.144      22
   6  -326.66143    555.698        0.0111        -0.153      17

VASP's OSZICAR for S11, on the final 11×7×1 k-mesh:
       N       E                     dE             d eps       ncg     rms          rms(c)
DAV:   1    -0.331364343418E+03   -0.33136E+03   -0.10503E+01 15340   0.226E+01    0.113E+01
DAV:   2    -0.337501117609E+03   -0.61368E+01   -0.49396E+01 16750   0.290E+01    0.189E+01
DAV:   3    -0.325816468403E+03    0.11685E+02   -0.29734E+01 16200   0.169E+01    0.316E+00
DAV:   4    -0.326681321394E+03   -0.86485E+00   -0.21843E+00 13720   0.447E+00    0.219E+00
DAV:   5    -0.326696831067E+03   -0.15510E-01   -0.22810E-01 14860   0.205E+00    0.186E+00
DAV:   6    -0.326677376305E+03    0.19455E-01   -0.64976E-02 16130   0.115E+00    0.131E+00
DAV:   7    -0.326685376695E+03   -0.80004E-02   -0.87281E-02 16930   0.170E+00    0.106E+00
DAV:   8    -0.326665950585E+03    0.19426E-01   -0.67958E-02 16770   0.154E+00    0.453E-01
DAV:   9    -0.326666673931E+03   -0.72335E-03   -0.12592E-02 15070   0.575E-01    0.332E-01
DAV:  10    -0.326666127894E+03    0.54604E-03   -0.26408E-03 16670   0.314E-01    0.228E-01
DAV:  11    -0.326665634697E+03    0.49320E-03   -0.71794E-04 15860   0.172E-01    0.135E-01
DAV:  12    -0.326665036308E+03    0.59839E-03   -0.60709E-04 14790   0.145E-01    0.558E-02
DAV:  13    -0.326664784480E+03    0.25183E-03   -0.25372E-04 15270   0.111E-01    0.434E-02
DAV:  14    -0.326664414843E+03    0.36964E-03   -0.82401E-05 12820   0.748E-02    0.297E-02
DAV:  15    -0.326663780130E+03    0.63471E-03   -0.97523E-05 13660   0.849E-02    0.249E-02
DAV:  16    -0.326662703777E+03    0.10764E-02   -0.27334E-04 15000   0.154E-01    0.378E-02
DAV:  17    -0.326662338550E+03    0.36523E-03   -0.32408E-04 12760   0.902E-02    0.184E-02
DAV:  18    -0.326662069372E+03    0.26918E-03   -0.10693E-04 12100   0.750E-02    0.190E-02
DAV:  19    -0.326661813372E+03    0.25600E-03   -0.83823E-05 11300   0.679E-02    0.219E-02
DAV:  20    -0.326661637165E+03    0.17621E-03   -0.10271E-04 10030   0.566E-02    0.141E-02
DAV:  21    -0.326661377081E+03    0.26008E-03   -0.86079E-05 12270   0.795E-02    0.169E-02
DAV:  22    -0.326661291071E+03    0.86010E-04   -0.11671E-04  9710   0.475E-02    0.142E-02
DAV:  23    -0.326661192494E+03    0.98577E-04   -0.19617E-05 10930   0.538E-02    0.118E-02
DAV:  24    -0.326661137265E+03    0.55228E-04   -0.53633E-05  9580   0.536E-02    0.810E-03
DAV:  25    -0.326661136202E+03    0.10633E-05   -0.14607E-04  8970   0.302E-02
   1 F= -.32666114E+03 E0= -.32664586E+03  d E =-.305577E-01

S22, as DFT relaxed it:
P1; a 2.946, b 5.086, c 39.689, α 87.6, β 89.9, γ 90.0
Si 0.613 0.571 0.118
Si 0.618 0.631 0.905
Mo 0.615 0.641 0.010
Mo 0.617 0.975 0.953
Mo 0.114 0.446 0.071
Mo 0.117 0.479 0.953
Mo 0.614 0.945 0.069
Mo 0.115 0.109 0.011
H 0.116 0.803 0.980
H 0.117 0.158 0.930
H 0.114 0.798 0.044
H 0.113 0.109 0.092
H 0.617 0.950 0.905
H 0.115 0.442 0.025
H 0.612 0.891 0.116
H 0.616 0.304 0.982
H 0.886 0.885 0.650
H 0.436 0.934 0.409
H 0.002 0.397 0.542
H 0.876 0.407 0.463
H 0.394 0.900 0.490
H 0.756 0.799 0.662
H 0.570 0.836 0.419
H 0.513 0.824 0.503
H 0.992 0.339 0.449
H 0.138 0.304 0.532
H 0.153 0.455 0.380
H 0.619 0.794 0.581
H 0.862 0.782 0.738
H 0.776 0.985 0.327
H 0.339 0.376 0.623
H 0.680 0.960 0.255
H 0.130 0.500 0.300
H 0.316 0.388 0.701
H 0.167 0.082 0.843
H 0.647 0.888 0.338
H 0.232 0.308 0.609
H 0.042 0.996 0.178
H 0.007 0.887 0.730
H 0.055 0.487 0.210
H 0.375 0.574 0.805
H 0.550 0.050 0.243
H 0.521 0.681 0.797
H 0.260 0.413 0.289
H 0.465 0.288 0.693
H 0.158 0.096 0.167
H 0.753 0.890 0.570
H 0.188 0.562 0.223
H 0.038 0.190 0.851
H 0.017 0.358 0.371
H 0.620 0.615 0.868
H 0.611 0.541 0.155
Si has 2 H at 1.49–1.63 Å; Mo has 3 to 7 H at 1.81–2.17 Å; H–H contacts of 0.74–0.75 Å; Si–Mo contacts of 2.48–2.49 Å; Mo–Mo contacts of 2.78–2.92 Å.

The relaxation of S22 on the coarser k-mesh, printed by the script:
step   energy/eV  volume/Å³  force/(eV/Å)  pressure/GPa  cycles
   1  -326.39152    599.457        0.2828         0.175      29
   2  -326.38819    590.672         0.281         0.416      26
   3  -326.41006    595.528         0.134        -0.105      15
   4  -326.41068    596.791         0.103         -0.21      12
   5  -326.41175    596.426        0.0112        -0.179      12
   6   -326.4332    596.426         0.147        -0.188      44
   7  -326.43087    587.617        0.1489         0.038      26
   8  -326.43758    594.076        0.0268        -0.152      20

VASP's OSZICAR for S22, on the final 11×7×1 k-mesh:
       N       E                     dE             d eps       ncg     rms          rms(c)
DAV:   1    -0.346962595271E+03   -0.34696E+03   -0.62802E+01 16440   0.351E+01    0.212E+01
DAV:   2    -0.409722975985E+03   -0.62760E+02   -0.24155E+02 17940   0.533E+01    0.414E+01
DAV:   3    -0.323741626019E+03    0.85981E+02   -0.14196E+02 17040   0.373E+01    0.920E+00
DAV:   4    -0.326870571298E+03   -0.31289E+01   -0.13280E+01 15050   0.111E+01    0.469E+00
DAV:   5    -0.326833934123E+03    0.36637E-01   -0.17343E+00 15930   0.561E+00    0.350E+00
DAV:   6    -0.326644266428E+03    0.18967E+00   -0.35859E-01 16510   0.358E+00    0.195E+00
DAV:   7    -0.326617627343E+03    0.26639E-01   -0.24728E-01 16280   0.237E+00    0.137E+00
DAV:   8    -0.326571716430E+03    0.45911E-01   -0.15147E-01 16300   0.255E+00    0.699E-01
DAV:   9    -0.326556018374E+03    0.15698E-01   -0.46323E-02 15240   0.108E+00    0.518E-01
DAV:  10    -0.326545571532E+03    0.10447E-01   -0.15512E-02 16240   0.737E-01    0.439E-01
DAV:  11    -0.326531209869E+03    0.14362E-01   -0.10898E-02 16720   0.605E-01    0.280E-01
DAV:  12    -0.326515158653E+03    0.16051E-01   -0.38833E-03 15810   0.445E-01    0.264E-01
DAV:  13    -0.326507280056E+03    0.78786E-02   -0.48577E-03 14880   0.416E-01    0.268E-01
DAV:  14    -0.326496319506E+03    0.10961E-01   -0.30356E-03 16670   0.401E-01    0.188E-01
DAV:  15    -0.326477297185E+03    0.19022E-01   -0.65949E-03 14700   0.546E-01    0.152E-01
DAV:  16    -0.326472462536E+03    0.48346E-02   -0.61344E-03 13850   0.291E-01    0.949E-02
DAV:  17    -0.326464256772E+03    0.82058E-02   -0.18513E-03 14780   0.353E-01    0.749E-02
DAV:  18    -0.326460950691E+03    0.33061E-02   -0.29859E-03 12790   0.213E-01    0.660E-02
DAV:  19    -0.326455244864E+03    0.57058E-02   -0.13869E-03 12440   0.284E-01    0.515E-02
DAV:  20    -0.326452077294E+03    0.31676E-02   -0.18750E-03 11370   0.241E-01    0.498E-02
DAV:  21    -0.326450458579E+03    0.16187E-02   -0.18965E-03 10670   0.197E-01    0.392E-02
DAV:  22    -0.326449744753E+03    0.71383E-03   -0.12626E-03 10900   0.167E-01    0.259E-02
DAV:  23    -0.326449591273E+03    0.15348E-03   -0.15483E-03  9890   0.117E-01    0.219E-02
DAV:  24    -0.326449616706E+03   -0.25433E-04   -0.10421E-03 10170   0.679E-02    0.201E-02
DAV:  25    -0.326449622272E+03   -0.55666E-05   -0.16421E-04  9840   0.278E-02    0.197E-02
DAV:  26    -0.326449606902E+03    0.15370E-04   -0.46654E-06  8300   0.140E-02
   1 F= -.32644961E+03 E0= -.32643702E+03  d E =-.251732E-01

MoH, as DFT relaxed it:
P63/mmc; a 2.905, b 2.905, c 4.742, α 90.0, β 90.0, γ 120.0
Mo 2c 0.333 0.667 0.250
H 2a 0.000 0.000 0.000
Mo has 6 H at 2.05 Å; Mo–Mo contacts of 2.90 Å.

The relaxation of MoH on the coarser k-mesh, printed by the script:
step  energy/eV  volume/Å³  force/(eV/Å)  pressure/GPa  cycles
   1  -60.14524     34.629             0         0.183       7
   2  -60.14535     34.657             0        -0.044       8

VASP's OSZICAR for MoH, on the final 13×13×7 k-mesh:
       N       E                     dE             d eps       ncg     rms          rms(c)
DAV:   1    -0.601549162031E+02   -0.60155E+02   -0.37669E-01  6912   0.595E+00    0.600E-01
DAV:   2    -0.601562941457E+02   -0.13779E-02   -0.89619E-03  8560   0.985E-01    0.306E-01
DAV:   3    -0.601567101778E+02   -0.41603E-03   -0.63264E-04  8672   0.261E-01    0.109E-01
DAV:   4    -0.601567872162E+02   -0.77038E-04   -0.55568E-05  7488   0.604E-02    0.218E-02
DAV:   5    -0.601567899541E+02   -0.27379E-05   -0.71101E-06  7696   0.279E-02    0.902E-03
DAV:   6    -0.601567915259E+02   -0.15718E-05   -0.50583E-07  4584   0.698E-03    0.729E-04
DAV:   7    -0.601567917780E+02   -0.25217E-06   -0.11346E-07  4416   0.412E-03
   1 F= -.60156792E+02 E0= -.60152773E+02  d E =-.803817E-02

Mo4H5, as DFT relaxed it:
P-3m1; a 2.962, b 2.962, c 9.630, α 90.0, β 90.0, γ 120.0
Mo 2d 0.333 0.667 0.126
Mo 2d 0.333 0.667 0.644
H 1a 0.000 0.000 0.000
H 2c 0.000 0.000 0.245
H 2d 0.333 0.667 0.440
Mo has 6 or 7 H at 1.89–2.10 Å; Mo–Mo contacts of 2.80 Å.

The relaxation of Mo4H5 on the coarser k-mesh, printed by the script:
step   energy/eV  volume/Å³  force/(eV/Å)  pressure/GPa  cycles
   1  -123.80725     73.641        0.0542        -1.466      10
   2  -123.80963     73.104        0.0197         0.216      11
   3  -123.80971     73.169        0.0041         0.013      13

VASP's OSZICAR for Mo4H5, on the final 13×13×4 k-mesh:
       N       E                     dE             d eps       ncg     rms          rms(c)
DAV:   1    -0.123917132917E+03   -0.12392E+03   -0.12363E+00 10448   0.115E+01    0.215E+00
DAV:   2    -0.124341269631E+03   -0.42414E+00   -0.23560E+00 12016   0.137E+01    0.413E+00
DAV:   3    -0.123750659564E+03    0.59061E+00   -0.13116E+00 12832   0.820E+00    0.552E-01
DAV:   4    -0.123812069455E+03   -0.61410E-01   -0.67895E-02 11584   0.203E+00    0.254E-01
DAV:   5    -0.123811777210E+03    0.29224E-03   -0.30924E-03 11776   0.481E-01    0.197E-01
DAV:   6    -0.123811979520E+03   -0.20231E-03   -0.22059E-04 11128   0.117E-01    0.124E-01
DAV:   7    -0.123812075164E+03   -0.95644E-04   -0.31361E-04 11336   0.107E-01    0.187E-02
DAV:   8    -0.123812085633E+03   -0.10469E-04   -0.25092E-05  8792   0.383E-02    0.124E-02
DAV:   9    -0.123812088338E+03   -0.27054E-05   -0.38484E-06  6216   0.143E-02    0.245E-03
DAV:  10    -0.123812088301E+03    0.36607E-07   -0.57687E-07  5520   0.874E-03
   1 F= -.12381209E+03 E0= -.12380834E+03  d E =-.750029E-02

SiMo2, as DFT relaxed it:
I4/mcm; a 5.922, b 5.922, c 4.914, α 90.0, β 90.0, γ 90.0
Si 4a 0.000 0.000 0.750
Mo 8h 0.158 0.342 0.000
Si has 10 neighbours at 2.46–2.55 Å; Mo has 15 neighbours at 2.55–3.16 Å.

The relaxation of SiMo2 on the coarser k-mesh, printed by the script:
step   energy/eV  volume/Å³  force/(eV/Å)  pressure/GPa  cycles
   1  -125.89326     86.067        0.2374         0.336       7
   2  -125.90304     86.136         0.024         0.031      11
   3  -125.90318     86.162        0.0017        -0.029      12

VASP's OSZICAR for SiMo2, on the final 9×9×8 k-mesh:
       N       E                     dE             d eps       ncg     rms          rms(c)
DAV:   1    -0.125921515923E+03   -0.12592E+03   -0.10994E+00 20770   0.100E+01    0.253E+00
DAV:   2    -0.125922815682E+03   -0.12998E-02   -0.45249E-02 26004   0.216E+00    0.168E+00
DAV:   3    -0.125923023024E+03   -0.20734E-03   -0.80667E-03 26764   0.882E-01    0.269E-01
DAV:   4    -0.125922952125E+03    0.70900E-04   -0.52701E-04 27484   0.238E-01    0.820E-02
DAV:   5    -0.125922949478E+03    0.26469E-05   -0.53853E-05 22996   0.537E-02    0.256E-02
DAV:   6    -0.125922956679E+03   -0.72013E-05   -0.53950E-06 18031   0.234E-02    0.898E-03
DAV:   7    -0.125922956524E+03    0.15565E-06   -0.12485E-06 12380   0.960E-03
   1 F= -.12592296E+03 E0= -.12591243E+03  d E =-.210570E-01

SiH8, as DFT relaxed it:
I-4m2; a 5.317, b 5.317, c 7.371, α 90.0, β 90.0, γ 90.0
Si 2a 0.000 0.000 0.000
H 4e 0.000 0.000 0.449
H 4f 0.000 0.500 0.199
H 8i 0.228 0.000 0.116
Si has 4 H at 1.48 Å; H–H contacts of 0.74–0.75 Å.

The relaxation of SiH8 on the coarser k-mesh, printed by the script:
step  energy/eV  volume/Å³  force/(eV/Å)  pressure/GPa  cycles
   1   -35.9894    118.857        0.1074         -0.28       7
   2  -35.99234    116.495        0.1135        -0.247       8
   3  -35.99971    108.397        0.0878         -0.11       9
   4  -36.00018     102.25        0.0242        -0.019       7
   5  -36.00083    104.204         0.006        -0.166       9

VASP's OSZICAR for SiH8, on the final 6×6×6 k-mesh:
       N       E                     dE             d eps       ncg     rms          rms(c)
DAV:   1    -0.360023730153E+02   -0.36002E+02   -0.40327E-01  1920   0.225E+00    0.186E+00
DAV:   2    -0.360011525838E+02    0.12204E-02   -0.93087E-03  2800   0.296E-01    0.134E+00
DAV:   3    -0.360012224309E+02   -0.69847E-04   -0.78384E-03  2224   0.206E-01    0.420E-01
DAV:   4    -0.360008785558E+02    0.34388E-03   -0.13592E-03  2160   0.810E-02    0.690E-02
DAV:   5    -0.360008818909E+02   -0.33351E-05   -0.52394E-05  2464   0.217E-02    0.330E-02
DAV:   6    -0.360008809189E+02    0.97204E-06   -0.20229E-06  2368   0.587E-03
   1 F= -.36000881E+02 E0= -.36000881E+02  d E =-.843580E-16

Si3Mo5, as DFT relaxed it:
I4/mcm; a 9.628, b 9.628, c 4.885, α 90.0, β 90.0, γ 90.0
Si 8h 0.167 0.333 0.000
Si 4a 0.000 0.000 0.250
Mo 16k 0.724 0.423 0.000
Mo 4b 0.000 0.500 0.250
Si has 10 neighbours at 2.44–2.80 Å; Mo has 14 or 15 neighbours at 2.44–3.22 Å.

The relaxation of Si3Mo5 on the coarser k-mesh, printed by the script:
step   energy/eV  volume/Å³  force/(eV/Å)  pressure/GPa  cycles
   1   -325.1721    227.941        0.2167        -1.767      12
   2  -325.18988    226.279        0.0081         0.171      12
   3  -325.19014    226.418        0.0018        -0.037      14

VASP's OSZICAR for Si3Mo5, on the final 8×5×5 k-mesh:
       N       E                     dE             d eps       ncg     rms          rms(c)
DAV:   1    -0.328258371740E+03   -0.32826E+03   -0.11545E+01 19736   0.264E+01    0.887E+00
DAV:   2    -0.330328811119E+03   -0.20704E+01   -0.35908E+01 20416   0.282E+01    0.134E+01
DAV:   3    -0.324506162908E+03    0.58226E+01   -0.18629E+01 20848   0.211E+01    0.302E+00
DAV:   4    -0.325213297581E+03   -0.70713E+00   -0.28958E+00 17504   0.569E+00    0.186E+00
DAV:   5    -0.325217748298E+03   -0.44507E-02   -0.31026E-01 20336   0.244E+00    0.146E+00
DAV:   6    -0.325218773734E+03   -0.10254E-02   -0.56581E-02 19816   0.167E+00    0.491E-01
DAV:   7    -0.325217070149E+03    0.17036E-02   -0.13026E-02 20040   0.912E-01    0.164E-01
DAV:   8    -0.325216857401E+03    0.21275E-03   -0.18800E-03 19664   0.220E-01    0.824E-02
DAV:   9    -0.325216808810E+03    0.48591E-04   -0.65225E-04 19904   0.147E-01    0.270E-02
DAV:  10    -0.325216826666E+03   -0.17856E-04   -0.70917E-05 19808   0.529E-02    0.162E-02
DAV:  11    -0.325216825801E+03    0.86451E-06   -0.33916E-06 10144   0.145E-02
   1 F= -.32521683E+03 E0= -.32520070E+03  d E =-.322423E-01

Si2Mo, as DFT relaxed it:
I4/mmm; a 3.196, b 3.196, c 7.813, α 90.0, β 90.0, γ 90.0
Si 4e 0.000 0.000 0.665
Mo 2a 0.000 0.000 0.000
Si has 6 neighbours at 2.58–2.62 Å; Mo has 14 neighbours at 2.60–3.20 Å.

The relaxation of Si2Mo on the coarser k-mesh, printed by the script:
step  energy/eV  volume/Å³  force/(eV/Å)  pressure/GPa  cycles
   1  -45.51987     39.778        0.0387         0.997       8
   2  -45.52408     39.906        0.0032         0.039      10

VASP's OSZICAR for Si2Mo, on the final 11×11×9 k-mesh:
       N       E                     dE             d eps       ncg     rms          rms(c)
DAV:   1    -0.455191094868E+02   -0.45519E+02   -0.53721E-01 16688   0.698E+00    0.217E+00
DAV:   2    -0.455173781181E+02    0.17314E-02   -0.23855E-02 21304   0.167E+00    0.155E+00
DAV:   3    -0.455168836842E+02    0.49443E-03   -0.38258E-03 16880   0.411E-01    0.589E-01
DAV:   4    -0.455168217637E+02    0.61921E-04   -0.12187E-03 23752   0.390E-01    0.628E-02
DAV:   5    -0.455168116669E+02    0.10097E-04   -0.11499E-04 22032   0.146E-01    0.438E-02
DAV:   6    -0.455168110785E+02    0.58840E-06   -0.15751E-05 17048   0.276E-02    0.187E-02
DAV:   7    -0.455168139176E+02   -0.28392E-05   -0.10827E-06 15256   0.681E-03    0.293E-03
DAV:   8    -0.455168138972E+02    0.20423E-07   -0.33636E-07 10992   0.423E-03
   1 F= -.45516814E+02 E0= -.45515907E+02  d E =-.181392E-02

Mo, as DFT relaxed it:
Im-3m; a 3.146, b 3.146, c 3.146, α 90.0, β 90.0, γ 90.0
Mo 2a 0.000 0.000 0.000
Mo has 14 neighbours at 2.72–3.15 Å.

The relaxation of Mo on the coarser k-mesh, printed by the script:
step  energy/eV  volume/Å³  force/(eV/Å)  pressure/GPa  cycles
   1  -26.61289     15.892             0        -5.624       7
   2   -26.6192     15.522             0         0.324      10
   3  -26.64099     15.522             0         0.824       7
   4  -26.64114      15.57             0        -0.057      11

VASP's OSZICAR for Mo, on the final 15×15×15 k-mesh:
       N       E                     dE             d eps       ncg     rms          rms(c)
DAV:   1    -0.266424461539E+02   -0.26642E+02   -0.16699E-01  7272   0.374E+00    0.505E-01
DAV:   2    -0.266424479857E+02   -0.18319E-05   -0.33551E-03  9464   0.650E-01    0.227E-01
DAV:   3    -0.266427082274E+02   -0.26024E-03   -0.53452E-04  9280   0.276E-01    0.750E-02
DAV:   4    -0.266427752569E+02   -0.67030E-04   -0.46792E-05  7512   0.562E-02    0.307E-02
DAV:   5    -0.266427857322E+02   -0.10475E-04   -0.11129E-05  7016   0.204E-02    0.491E-03
DAV:   6    -0.266427869097E+02   -0.11774E-05   -0.58028E-07  8856   0.597E-03    0.155E-03
DAV:   7    -0.266427868005E+02    0.10919E-06   -0.35465E-08  5144   0.168E-03
   1 F= -.26642787E+02 E0= -.26641138E+02  d E =-.329710E-02
